# A comparison of methods: In3Ag3N4O16 (part 2 of 2)

The nominal charges in In3Ag3N4O16 are In +3, Ag +1, N +5 and O -2.

VASP's OUTCAR for polymorph S23, relaxed in r2SCAN+rVV10
  FREE ENERGIE OF THE ION-ELECTRON SYSTEM (eV)
  ---------------------------------------------------
  free  energy   TOTEN  =      -539.31674204 eV
  energy  without entropy=     -539.31674204  energy(sigma->0) =     -539.31674204
  in kB      -5.02953    -4.85586    -5.01994    -0.07156    -0.00599    -0.12566
  external pressure =       -4.97 kB  Pullay stress =        0.00 kB
 VOLUME and BASIS-vectors are now :
 -----------------------------------------------------------------------------
  energy-cutoff  :      600.00
  volume of cell :      657.27
      direct lattice vectors                 reciprocal lattice vectors
     6.021834862  0.000200055  0.002010250     0.166075209 -0.002804624 -0.038264483
     0.175742890 10.309059714  0.007147582     0.000010675  0.097030740 -0.041632724
     2.517078655  4.544204740 10.591534068    -0.000031528 -0.000064948  0.094450387
  length of vectors
     6.021835201 10.310560065 11.796867194     0.170449440  0.105585266  0.094450415

VASP's OUTCAR for polymorph S8, relaxed in r2SCAN+D3(BJ)
  FREE ENERGIE OF THE ION-ELECTRON SYSTEM (eV)
  ---------------------------------------------------
  free  energy   TOTEN  =      -556.00718959 eV
  energy  without entropy=     -556.00718959  energy(sigma->0) =     -556.00718959
 Edisp (eV)   -3.59475
  in kB      -4.75750    -4.69574    -4.76243     0.02532     0.02616     0.16552
  external pressure =       -4.74 kB  Pullay stress =        0.00 kB
 VOLUME and BASIS-vectors are now :
 -----------------------------------------------------------------------------
  energy-cutoff  :      600.00
  volume of cell :      669.72
      direct lattice vectors                 reciprocal lattice vectors
     5.975982196  0.002720215  0.005842538     0.167356410 -0.003197120 -0.018866901
     0.204620333 10.513780939  0.033429094    -0.000010271  0.095221020 -0.033828089
     1.275607956  3.791668323 10.672592911    -0.000091584 -0.000296505  0.093814229
  length of vectors
     5.975985672 10.515825056 11.397726255     0.168446874  0.101051385  0.093814742

VASP's OUTCAR for polymorph S8, relaxed in r2SCAN+D4
  FREE ENERGIE OF THE ION-ELECTRON SYSTEM (eV)
  ---------------------------------------------------
  free  energy   TOTEN  =      -555.97255638 eV
  energy  without entropy=     -555.97255638  energy(sigma->0) =     -555.97255638
  Edisp (eV):   -3.54896
  in kB      -5.94676    -5.79578    -5.79548     0.03165     0.16110     0.19025
  external pressure =       -5.85 kB  Pullay stress =        0.00 kB
 VOLUME and BASIS-vectors are now :
 -----------------------------------------------------------------------------
  energy-cutoff  :      600.00
  volume of cell :      672.05
      direct lattice vectors                 reciprocal lattice vectors
     5.979417995  0.001802101  0.008656900     0.167268668 -0.003151047 -0.018898536
     0.203121221 10.520032705  0.043743791     0.000020305  0.095197066 -0.033841917
     1.280744951  3.804022469 10.701455927    -0.000135394 -0.000386583  0.093598851
  length of vectors
     5.979424534 10.522084388 11.429438023     0.168362380  0.101033446  0.093599747

VASP's OUTCAR for polymorph S8, relaxed in r2SCAN+rVV10
  FREE ENERGIE OF THE ION-ELECTRON SYSTEM (eV)
  ---------------------------------------------------
  free  energy   TOTEN  =      -539.54686740 eV
  energy  without entropy=     -539.54686740  energy(sigma->0) =     -539.54686740
  in kB      -4.68840    -4.30855    -4.76160     0.28060    -0.03792     0.14371
  external pressure =       -4.59 kB  Pullay stress =        0.00 kB
 VOLUME and BASIS-vectors are now :
 -----------------------------------------------------------------------------
  energy-cutoff  :      600.00
  volume of cell :      662.29
      direct lattice vectors                 reciprocal lattice vectors
     5.968264358 -0.002260808 -0.012881217     0.167510179 -0.003379598 -0.019200562
     0.203399844 10.491659769 -0.072187657    -0.000038322  0.095077563 -0.034442875
     1.286132294  3.821593940 10.547857853     0.000204304  0.000646567  0.094546811
  length of vectors
     5.968278687 10.493879514 11.292299226     0.168640871  0.101123964  0.094549243

VASP's OUTCAR for In2O3, relaxed in r2SCAN+D3(BJ)
  FREE ENERGIE OF THE ION-ELECTRON SYSTEM (eV)
  ---------------------------------------------------
  free  energy   TOTEN  =      -584.18089065 eV
  energy  without entropy=     -584.18089065  energy(sigma->0) =     -584.18089065
 Edisp (eV)   -4.15440
  in kB      -2.07655    -2.07655    -2.07655    -0.00000    -0.00000     0.00000
  external pressure =       -2.08 kB  Pullay stress =        0.00 kB
 VOLUME and BASIS-vectors are now :
 -----------------------------------------------------------------------------
  energy-cutoff  :      600.00
  volume of cell :      520.42
      direct lattice vectors                 reciprocal lattice vectors
    -5.067157215  5.067157215  5.067157215    -0.000000000  0.098674657  0.098674657
     5.067157215 -5.067157215  5.067157215     0.098674657 -0.000000000  0.098674657
     5.067157215  5.067157215 -5.067157215     0.098674657  0.098674657 -0.000000000
  length of vectors
     8.776573747  8.776573747  8.776573747     0.139547038  0.139547038  0.139547038

VASP's OUTCAR for In2O3, relaxed in r2SCAN+D4
  FREE ENERGIE OF THE ION-ELECTRON SYSTEM (eV)
  ---------------------------------------------------
  free  energy   TOTEN  =      -583.84876859 eV
  energy  without entropy=     -583.84876859  energy(sigma->0) =     -583.84876859
  Edisp (eV):   -3.82040
  in kB      -3.02660    -3.02660    -3.02660    -0.00000    -0.00000     0.00000
  external pressure =       -3.03 kB  Pullay stress =        0.00 kB
 VOLUME and BASIS-vectors are now :
 -----------------------------------------------------------------------------
  energy-cutoff  :      600.00
  volume of cell :      520.67
      direct lattice vectors                 reciprocal lattice vectors
    -5.067969000  5.067969000  5.067969000    -0.000000000  0.098658851  0.098658851
     5.067969000 -5.067969000  5.067969000     0.098658851 -0.000000000  0.098658851
     5.067969000  5.067969000 -5.067969000     0.098658851  0.098658851 -0.000000000
  length of vectors
     8.777979799  8.777979799  8.777979799     0.139524686  0.139524686  0.139524686

VASP's OUTCAR for In2O3, relaxed in r2SCAN+rVV10
  FREE ENERGIE OF THE ION-ELECTRON SYSTEM (eV)
  ---------------------------------------------------
  free  energy   TOTEN  =      -570.43124377 eV
  energy  without entropy=     -570.43124377  energy(sigma->0) =     -570.43124377
  in kB      -1.35796    -1.35796    -1.35796     0.00000     0.00000     0.00000
  external pressure =       -1.36 kB  Pullay stress =        0.00 kB
 VOLUME and BASIS-vectors are now :
 -----------------------------------------------------------------------------
  energy-cutoff  :      600.00
  volume of cell :      520.67
      direct lattice vectors                 reciprocal lattice vectors
    -5.067969208  5.067969208  5.067969208     0.000000000  0.098658847  0.098658847
     5.067969208 -5.067969208  5.067969208     0.098658847  0.000000000  0.098658847
     5.067969208  5.067969208 -5.067969208     0.098658847  0.098658847  0.000000000
  length of vectors
     8.777980160  8.777980160  8.777980160     0.139524680  0.139524680  0.139524680

VASP's OUTCAR for AgNO3, relaxed in r2SCAN+D3(BJ)
  FREE ENERGIE OF THE ION-ELECTRON SYSTEM (eV)
  ---------------------------------------------------
  free  energy   TOTEN  =       -96.67109218 eV
  energy  without entropy=      -96.67109218  energy(sigma->0) =      -96.67109218
 Edisp (eV)   -0.67544
  in kB      -6.23559    -6.23559    -6.45610     0.00000    -0.00000     0.00000
  external pressure =       -6.31 kB  Pullay stress =        0.00 kB
 VOLUME and BASIS-vectors are now :
 -----------------------------------------------------------------------------
  energy-cutoff  :      600.00
  volume of cell :      122.53
      direct lattice vectors                 reciprocal lattice vectors
    -2.569686761  4.450828029  0.000000000    -0.194576245  0.112338647  0.062230156
     2.569686761  4.450828029  0.000000000     0.194576245  0.112338647  0.062230156
    -0.000000000  2.967218686 -5.356459877    -0.000000000  0.000000000 -0.186690468
  length of vectors
     5.139373522  5.139373522  6.123401763     0.233136181  0.233136181  0.186690468

VASP's OUTCAR for AgNO3, relaxed in r2SCAN+D4
  FREE ENERGIE OF THE ION-ELECTRON SYSTEM (eV)
  ---------------------------------------------------
  free  energy   TOTEN  =       -96.67304100 eV
  energy  without entropy=      -96.67304100  energy(sigma->0) =      -96.67304100
  Edisp (eV):   -0.67702
  in kB      -6.10377    -6.10377    -6.38734     0.00000    -0.00000     0.00000
  external pressure =       -6.20 kB  Pullay stress =        0.00 kB
 VOLUME and BASIS-vectors are now :
 -----------------------------------------------------------------------------
  energy-cutoff  :      600.00
  volume of cell :      122.57
      direct lattice vectors                 reciprocal lattice vectors
    -2.569003087  4.449643871  0.000000000    -0.194628026  0.112368543  0.062176900
     2.569003087  4.449643871  0.000000000     0.194628026  0.112368543  0.062176900
    -0.000000000  2.966429247 -5.361047783     0.000000000  0.000000000 -0.186530701
  length of vectors
     5.138006173  5.138006173  6.127033198     0.233179598  0.233179598  0.186530701

VASP's OUTCAR for AgNO3, relaxed in r2SCAN+rVV10
  FREE ENERGIE OF THE ION-ELECTRON SYSTEM (eV)
  ---------------------------------------------------
  free  energy   TOTEN  =       -93.43230871 eV
  energy  without entropy=      -93.43230871  energy(sigma->0) =      -93.43230871
  in kB      -6.31529    -6.31529    -6.05166    -0.00000     0.00000     0.00000
  external pressure =       -6.23 kB  Pullay stress =        0.00 kB
 VOLUME and BASIS-vectors are now :
 -----------------------------------------------------------------------------
  energy-cutoff  :      600.00
  volume of cell :      120.04
      direct lattice vectors                 reciprocal lattice vectors
    -2.562205078  4.437869374 -0.000000000    -0.195144411  0.112666678 -0.126298940
     2.562205078  4.437869374 -0.000000000     0.195144411  0.112666678  0.063149470
     2.562205078 -1.479289791 -5.278481901     0.000000000 -0.000000000 -0.189448409
  length of vectors
     5.124410155  5.124410155  6.051079600     0.258314815  0.234014907  0.189448409

VASP's OUTCAR for InN5O14, relaxed in r2SCAN+D3(BJ)
  FREE ENERGIE OF THE ION-ELECTRON SYSTEM (eV)
  ---------------------------------------------------
  free  energy   TOTEN  =      -161.66207849 eV
  energy  without entropy=     -161.66207849  energy(sigma->0) =     -161.66207849
 Edisp (eV)   -0.77027
  in kB      -4.26992    -4.26992    -4.12184    -0.00005     0.00000    -0.00000
  external pressure =       -4.22 kB  Pullay stress =        0.00 kB
 VOLUME and BASIS-vectors are now :
 -----------------------------------------------------------------------------
  energy-cutoff  :      600.00
  volume of cell :      250.41
      direct lattice vectors                 reciprocal lattice vectors
    -0.000000000  0.000000000 -5.930938035    -0.108822381 -0.000000000 -0.168607393
     4.594643091 -4.594643091 -2.965469018     0.108822381 -0.108822381 -0.000000000
    -4.594643091 -4.594643091  2.965469018    -0.108822381 -0.108822381 -0.000000000
  length of vectors
     5.930938035  7.142513336  7.142513336     0.200675767  0.153898087  0.153898087

VASP's OUTCAR for InN5O14, relaxed in r2SCAN+D4
  FREE ENERGIE OF THE ION-ELECTRON SYSTEM (eV)
  ---------------------------------------------------
  free  energy   TOTEN  =      -161.70808392 eV
  energy  without entropy=     -161.70808392  energy(sigma->0) =     -161.70808392
  Edisp (eV):   -0.81607
  in kB      -4.27075    -4.27075    -4.12744    -0.00005     0.00000     0.00000
  external pressure =       -4.22 kB  Pullay stress =        0.00 kB
 VOLUME and BASIS-vectors are now :
 -----------------------------------------------------------------------------
  energy-cutoff  :      600.00
  volume of cell :      250.47
      direct lattice vectors                 reciprocal lattice vectors
     0.000000000  0.000000000 -5.931672626    -0.108816854 -0.000000000 -0.168586512
     4.594876446 -4.594876446 -2.965836313     0.108816854 -0.108816854 -0.000000000
    -4.594876446 -4.594876446  2.965836313    -0.108816854 -0.108816854 -0.000000000
  length of vectors
     5.931672626  7.142966061  7.142966061     0.200655226  0.153890271  0.153890271

VASP's OUTCAR for InN5O14, relaxed in r2SCAN+rVV10
  FREE ENERGIE OF THE ION-ELECTRON SYSTEM (eV)
  ---------------------------------------------------
  free  energy   TOTEN  =      -156.93741019 eV
  energy  without entropy=     -156.93741019  energy(sigma->0) =     -156.93741019
  in kB      -3.92430    -3.92430    -4.08401     0.00005    -0.00000    -0.00000
  external pressure =       -3.98 kB  Pullay stress =        0.00 kB
 VOLUME and BASIS-vectors are now :
 -----------------------------------------------------------------------------
  energy-cutoff  :      600.00
  volume of cell :      243.27
      direct lattice vectors                 reciprocal lattice vectors
    -0.000000000 -0.000000000 -5.868833263    -0.109828172  0.000000000 -0.170391619
     4.552565989 -4.552565989 -2.934416632     0.109828172 -0.109828172  0.000000000
    -4.552565989 -4.552565989  2.934416632    -0.109828172 -0.109828172  0.000000000
  length of vectors
     5.868833263  7.075486918  7.075486918     0.202720327  0.155320490  0.155320490

VASP's OUTCAR for O2 gas, relaxed in r2SCAN+D3(BJ)
  FREE ENERGIE OF THE ION-ELECTRON SYSTEM (eV)
  ---------------------------------------------------
  free  energy   TOTEN  =       -12.04109698 eV
  energy  without entropy=      -12.04109698  energy(sigma->0) =      -12.04109698
 Edisp (eV)   -0.00177
  in kB      -0.03931    -0.03340    -0.06119    -0.00003    -0.00231     0.00131
  external pressure =       -0.04 kB  Pullay stress =        0.00 kB
 VOLUME and BASIS-vectors are now :
 -----------------------------------------------------------------------------
  energy-cutoff  :      600.00
  volume of cell :     1634.34
      direct lattice vectors                 reciprocal lattice vectors
    11.284980000 -0.000000000 -0.000000000     0.088613360 -0.000000000 -0.000000000
     0.000000000 11.338940000  0.000000000     0.000000000  0.088191665 -0.000000000
     0.000000000  0.000000000 12.772320000    -0.000000000 -0.000000000  0.078294311
  length of vectors
    11.284980000 11.338940000 12.772320000     0.088613360  0.088191665  0.078294311

VASP's OUTCAR for O2 gas, relaxed in r2SCAN+D4
  FREE ENERGIE OF THE ION-ELECTRON SYSTEM (eV)
  ---------------------------------------------------
  free  energy   TOTEN  =       -12.04110728 eV
  energy  without entropy=      -12.04110728  energy(sigma->0) =      -12.04110728
  Edisp (eV):   -0.00178
  in kB      -0.03931    -0.03340    -0.06123    -0.00003    -0.00231     0.00130
  external pressure =       -0.04 kB  Pullay stress =        0.00 kB
 VOLUME and BASIS-vectors are now :
 -----------------------------------------------------------------------------
  energy-cutoff  :      600.00
  volume of cell :     1634.34
      direct lattice vectors                 reciprocal lattice vectors
    11.284980000 -0.000000000 -0.000000000     0.088613360 -0.000000000 -0.000000000
     0.000000000 11.338940000  0.000000000     0.000000000  0.088191665 -0.000000000
     0.000000000  0.000000000 12.772320000    -0.000000000 -0.000000000  0.078294311
  length of vectors
    11.284980000 11.338940000 12.772320000     0.088613360  0.088191665  0.078294311

VASP's OUTCAR for O2 gas, relaxed in r2SCAN+rVV10
  FREE ENERGIE OF THE ION-ELECTRON SYSTEM (eV)
  ---------------------------------------------------
  free  energy   TOTEN  =       -11.51831383 eV
  energy  without entropy=      -11.51831383  energy(sigma->0) =      -11.51831383
  in kB      -0.04052    -0.03480    -0.06120    -0.00007    -0.00222     0.00103
  external pressure =       -0.05 kB  Pullay stress =        0.00 kB
 VOLUME and BASIS-vectors are now :
 -----------------------------------------------------------------------------
  energy-cutoff  :      600.00
  volume of cell :     1634.34
      direct lattice vectors                 reciprocal lattice vectors
    11.284980000 -0.000000000 -0.000000000     0.088613360 -0.000000000 -0.000000000
     0.000000000 11.338940000  0.000000000     0.000000000  0.088191665 -0.000000000
     0.000000000  0.000000000 12.772320000     0.000000000 -0.000000000  0.078294311
  length of vectors
    11.284980000 11.338940000 12.772320000     0.088613360  0.088191665  0.078294311

VASP's OUTCAR for N2 gas, relaxed in r2SCAN+D3(BJ)
  FREE ENERGIE OF THE ION-ELECTRON SYSTEM (eV)
  ---------------------------------------------------
  free  energy   TOTEN  =       -18.40192709 eV
  energy  without entropy=      -18.40192709  energy(sigma->0) =      -18.40192709
 Edisp (eV)   -0.00288
  in kB      -0.05950    -0.05936    -0.06456    -0.00127    -0.00200    -0.00215
  external pressure =       -0.06 kB  Pullay stress =        0.00 kB
 VOLUME and BASIS-vectors are now :
 -----------------------------------------------------------------------------
  energy-cutoff  :      600.00
  volume of cell :     1698.20
      direct lattice vectors                 reciprocal lattice vectors
    11.613060000 -0.000000000 -0.000000000     0.086109949 -0.000000000 -0.000000000
     0.000000000 11.961520000  0.000000000     0.000000000  0.083601415 -0.000000000
     0.000000000  0.000000000 12.225180000     0.000000000 -0.000000000  0.081798387
  length of vectors
    11.613060000 11.961520000 12.225180000     0.086109949  0.083601415  0.081798387

VASP's OUTCAR for N2 gas, relaxed in r2SCAN+D4
  FREE ENERGIE OF THE ION-ELECTRON SYSTEM (eV)
  ---------------------------------------------------
  free  energy   TOTEN  =       -18.40133878 eV
  energy  without entropy=      -18.40133878  energy(sigma->0) =      -18.40133878
  Edisp (eV):   -0.00229
  in kB      -0.05949    -0.05935    -0.06455    -0.00126    -0.00199    -0.00214
  external pressure =       -0.06 kB  Pullay stress =        0.00 kB
 VOLUME and BASIS-vectors are now :
 -----------------------------------------------------------------------------
  energy-cutoff  :      600.00
  volume of cell :     1698.20
      direct lattice vectors                 reciprocal lattice vectors
    11.613060000  0.000000000  0.000000000     0.086109949 -0.000000000 -0.000000000
     0.000000000 11.961520000  0.000000000     0.000000000  0.083601415 -0.000000000
     0.000000000  0.000000000 12.225180000     0.000000000  0.000000000  0.081798387
  length of vectors
    11.613060000 11.961520000 12.225180000     0.086109949  0.083601415  0.081798387

VASP's OUTCAR for N2 gas, relaxed in r2SCAN+rVV10
  FREE ENERGIE OF THE ION-ELECTRON SYSTEM (eV)
  ---------------------------------------------------
  free  energy   TOTEN  =       -17.95789464 eV
  energy  without entropy=      -17.95789464  energy(sigma->0) =      -17.95789464
  in kB      -0.06270    -0.06341    -0.06802    -0.00662    -0.00754    -0.00724
  external pressure =       -0.06 kB  Pullay stress =        0.00 kB
 VOLUME and BASIS-vectors are now :
 -----------------------------------------------------------------------------
  energy-cutoff  :      600.00
  volume of cell :     1698.20
      direct lattice vectors                 reciprocal lattice vectors
    11.613060000 -0.000000000 -0.000000000     0.086109949 -0.000000000 -0.000000000
     0.000000000 11.961520000  0.000000000     0.000000000  0.083601415 -0.000000000
     0.000000000  0.000000000 12.225180000     0.000000000 -0.000000000  0.081798387
  length of vectors
    11.613060000 11.961520000 12.225180000     0.086109949  0.083601415  0.081798387

VASP's OUTCAR for InAgO2, relaxed in r2SCAN+D3(BJ)
  FREE ENERGIE OF THE ION-ELECTRON SYSTEM (eV)
  ---------------------------------------------------
  free  energy   TOTEN  =       -59.37252341 eV
  energy  without entropy=      -59.37252341  energy(sigma->0) =      -59.37252341
 Edisp (eV)   -0.48972
  in kB      -4.35371    -4.35371    -4.11102     0.00000    -0.00000    -0.00000
  external pressure =       -4.27 kB  Pullay stress =        0.00 kB
 VOLUME and BASIS-vectors are now :
 -----------------------------------------------------------------------------
  energy-cutoff  :      600.00
  volume of cell :       58.38
      direct lattice vectors                 reciprocal lattice vectors
    -3.269411482  0.000000000 -0.000000000    -0.305865446 -0.176591497  0.105709342
     1.634705741 -2.831393399 -0.000000000    -0.000000000 -0.353182995  0.052854671
     1.634705741  0.943797800  6.306601227    -0.000000000 -0.000000000  0.158564013
  length of vectors
     3.269411482  3.269411482  6.583026369     0.368663387  0.357116009  0.158564013

VASP's OUTCAR for InAgO2, relaxed in r2SCAN+D4
  FREE ENERGIE OF THE ION-ELECTRON SYSTEM (eV)
  ---------------------------------------------------
  free  energy   TOTEN  =       -59.31427446 eV
  energy  without entropy=      -59.31427446  energy(sigma->0) =      -59.31427446
  Edisp (eV):   -0.43071
  in kB      -4.39314    -4.39314    -4.06237    -0.00000    -0.00000    -0.00000
  external pressure =       -4.28 kB  Pullay stress =        0.00 kB
 VOLUME and BASIS-vectors are now :
 -----------------------------------------------------------------------------
  energy-cutoff  :      600.00
  volume of cell :       58.48
      direct lattice vectors                 reciprocal lattice vectors
    -3.271987613  0.000000000 -0.000000000    -0.305624629 -0.176452462  0.105698833
     1.635993806 -2.833624393  0.000000000    -0.000000000 -0.352904924  0.052849416
     1.635993806  0.944541464  6.307228261    -0.000000000 -0.000000000  0.158548249
  length of vectors
     3.271987613  3.271987613  6.584053664     0.368393985  0.356840225  0.158548249

VASP's OUTCAR for InAgO2, relaxed in r2SCAN+rVV10
  FREE ENERGIE OF THE ION-ELECTRON SYSTEM (eV)
  ---------------------------------------------------
  free  energy   TOTEN  =       -57.63316916 eV
  energy  without entropy=      -57.63316916  energy(sigma->0) =      -57.63316916
  in kB      -4.08466    -4.08466    -4.83963     0.00000    -0.00000    -0.00000
  external pressure =       -4.34 kB  Pullay stress =        0.00 kB
 VOLUME and BASIS-vectors are now :
 -----------------------------------------------------------------------------
  energy-cutoff  :      600.00
  volume of cell :       58.34
      direct lattice vectors                 reciprocal lattice vectors
    -3.267476640  0.000000000 -0.000000000    -0.306046564 -0.176696066  0.105656288
     1.633738320 -2.829717777 -0.000000000    -0.000000000 -0.353392133  0.052828144
     1.633738320  0.943239259  6.309768026    -0.000000000 -0.000000000  0.158484432
  length of vectors
     3.267476640  3.267476640  6.585740182     0.368848547  0.357318922  0.158484432

VASP's OUTCAR for Ag, relaxed in r2SCAN+D3(BJ)
  FREE ENERGIE OF THE ION-ELECTRON SYSTEM (eV)
  ---------------------------------------------------
  free  energy   TOTEN  =       -19.54610202 eV
  energy  without entropy=      -19.54454098  energy(sigma->0) =      -19.54532150
 Edisp (eV)   -0.28274
  in kB      -8.78462    -8.78462    -8.78462    -0.00000     0.00000    -0.00000
  external pressure =       -8.78 kB  Pullay stress =        0.00 kB
 VOLUME and BASIS-vectors are now :
 -----------------------------------------------------------------------------
  energy-cutoff  :      600.00
  volume of cell :       16.85
      direct lattice vectors                 reciprocal lattice vectors
     0.000000000  2.034704187  2.034704187    -0.245735967  0.245735967  0.245735967
     2.034704187 -0.000000000  2.034704187     0.245735967 -0.245735967  0.245735967
     2.034704187  2.034704187 -0.000000000     0.245735967  0.245735967 -0.245735967
  length of vectors
     2.877506256  2.877506256  2.877506256     0.425627179  0.425627179  0.425627179

VASP's OUTCAR for Ag, relaxed in r2SCAN+D4
  FREE ENERGIE OF THE ION-ELECTRON SYSTEM (eV)
  ---------------------------------------------------
  free  energy   TOTEN  =       -19.46258946 eV
  energy  without entropy=      -19.46094638  energy(sigma->0) =      -19.46176792
  Edisp (eV):   -0.19684
  in kB      -8.57998    -8.57998    -8.57998    -0.00000     0.00000    -0.00000
  external pressure =       -8.58 kB  Pullay stress =        0.00 kB
 VOLUME and BASIS-vectors are now :
 -----------------------------------------------------------------------------
  energy-cutoff  :      600.00
  volume of cell :       17.01
      direct lattice vectors                 reciprocal lattice vectors
    -0.000000000  2.041269703  2.041269703    -0.244945584  0.244945584  0.244945584
     2.041269703 -0.000000000  2.041269703     0.244945584 -0.244945584  0.244945584
     2.041269703  2.041269703 -0.000000000     0.244945584  0.244945584 -0.244945584
  length of vectors
     2.886791298  2.886791298  2.886791298     0.424258197  0.424258197  0.424258197

VASP's OUTCAR for Ag, relaxed in r2SCAN+rVV10
  FREE ENERGIE OF THE ION-ELECTRON SYSTEM (eV)
  ---------------------------------------------------
  free  energy   TOTEN  =       -18.76404647 eV
  energy  without entropy=      -18.76248359  energy(sigma->0) =      -18.76326503
  in kB      -8.49208    -8.49208    -8.49208     0.00000    -0.00000     0.00000
  external pressure =       -8.49 kB  Pullay stress =        0.00 kB
 VOLUME and BASIS-vectors are now :
 -----------------------------------------------------------------------------
  energy-cutoff  :      600.00
  volume of cell :       16.93
      direct lattice vectors                 reciprocal lattice vectors
     0.000000000  2.038219296  2.038219296    -0.245312171  0.245312171  0.245312171
     2.038219296  0.000000000  2.038219296     0.245312171 -0.245312171  0.245312171
     2.038219296  2.038219296 -0.000000000     0.245312171  0.245312171 -0.245312171
  length of vectors
     2.882477371  2.882477371  2.882477371     0.424893144  0.424893144  0.424893144
